# A search for the first reaction for S11: Sc5Sb2H21

Its self-consistent runs, the preliminary ones and those for corrections included. Energies and band edges depend on the cutoff and k-points, and different programs and functionals share no zero
| Program | Functional | Cutoff (eV) | Cell | Å³/atom | k-points | Energy (eV) | Pressure (GPa) | Largest force (eV/Å) |
| --- | --- | --- | --- | --- | --- | --- | --- | --- |
| VASP | r2scan+rvv10 (spin) | 500 | H2 | 11.780 | 30 | −6.81535 |  | 0.0908 |
| VASP | r2scan+rvv10 | 600 | H2 | 12.342 | 18 | −6.82594 | −0.005 | 0.0026 |
| VASP | r2scan+rvv10 | 600 | H2 | 92.855 | 18 | −6.81724 | 0.263 | 0.1969 |
| VASP | r2scan+rvv10 | 600 | H2 | 10.024 | 6 | −6.82727 | 0.051 | 0.0309 |
| VASP | r2scan+rvv10 | 600 | H2 | 13.000 | 22 | −6.82578 | −0.004 | 0.0021 |
| VASP | r2scan+rvv10 | 600 | H2 | 12.381 | 18 | −6.82589 | 0.002 | 0.0013 |
| VASP | r2scan+rvv10 | 600 | H2 | 12.381 | 75 | −6.82587 | −0.187 | 0.0012 |
| VASP | r2scan+rvv10 (spin) | 500 | Sc6H18 | 7.452 | 7 | −157.78281 |  | 0.0517 |
| VASP | r2scan+rvv10 | 600 | Sc6H18 | 7.340 | 7 | −157.91854 | −0.008 | 0.0097 |
| VASP | r2scan+rvv10 | 600 | Sc6H18 | 7.340 | 24 | −157.90860 | −0.092 | 0.0349 |
| VASP | r2scan+rvv10 | 600 | Sc6H18 | 7.340 | 42 | −157.91564 | −0.067 | 0.0222 |
| VASP | r2scan+rvv10 | 600 | O1C1 | 975.000 | 1 | −16.20031 | −0.001 | 0.0024 |
| VASP | r2scan+rvv10 (spin) | 500 | C4O8 | 17.268 | 4 | −101.83379 |  | 0.3835 |
| VASP | r2scan+rvv10 | 600 | C4O8 | 13.412 | 4 | −102.13508 | −0.073 | 0.0234 |
| VASP | r2scan+rvv10 | 600 | C4O8 | 13.446 | 4 | −102.13466 | −0.009 | 0.0006 |
| VASP | r2scan+rvv10 | 600 | C4O8 | 13.446 | 15 | −102.13500 | −0.185 | 0.0004 |
| VASP | r2scan+rvv10 (spin) | 500 | C4O4 | 26.502 | 4 | −65.10813 |  | 0.3641 |
| VASP | r2scan+rvv10 | 600 | C4O4 | 19.957 | 4 | −65.26090 | 0.041 | 0.0215 |
| VASP | r2scan+rvv10 | 600 | C4O4 | 20.167 | 4 | −65.26120 | −0.027 | 0.0075 |
| VASP | r2scan+rvv10 | 600 | C4O4 | 20.167 | 15 | −65.26178 | −0.118 | 0.0075 |
| VASP | r2scan+rvv10 (spin) | 500 | C4O4 | 26.256 | 10 | −65.06962 |  | 0.2853 |
| VASP | r2scan+rvv10 | 600 | C4O4 | 19.967 | 9 | −65.25488 | 0.006 | 0.0115 |
| VASP | r2scan+rvv10 | 600 | C4O4 | 20.206 | 8 | −65.25542 | −0.011 | 0.0070 |
| VASP | r2scan+rvv10 | 600 | C4O4 | 20.206 | 35 | −65.25552 | −0.116 | 0.0069 |
| VASP | r2scan+rvv10 (spin) | 500 | C8O8 | 23.107 | 6 | −130.26942 |  | 0.3185 |
| VASP | r2scan+rvv10 | 600 | C8O8 | 20.422 | 6 | −130.42927 | −0.035 | 0.0381 |
| VASP | r2scan+rvv10 | 600 | C8O8 | 20.573 | 6 | −130.43080 | −0.014 | 0.0126 |
| VASP | r2scan+rvv10 | 600 | C8O8 | 20.573 | 14 | −130.43085 | −0.120 | 0.0122 |
| VASP | r2scan+rvv10 (spin) | 500 | H4C1 | 12.185 | 10 | −24.72815 |  | 0.0042 |
| VASP | r2scan+rvv10 | 600 | H4C1 | 9.029 | 8 | −24.77863 | 0.010 | 0.0042 |
| VASP | r2scan+rvv10 | 600 | H4C1 | 8.974 | 8 | −24.77878 | −0.002 | 0.0001 |
| VASP | r2scan+rvv10 | 600 | H4C1 | 8.974 | 29 | −24.77927 | −0.202 | 0.0008 |
| VASP | r2scan+rvv10 (spin) | 500 | Sc16O24 | 11.878 | 4 | −512.31870 |  | 0.0277 |
| VASP | r2scan+rvv10 | 600 | Sc16O24 | 11.799 | 3 | −512.43558 | 0.030 | 0.0024 |
| VASP | r2scan+rvv10 | 600 | Sc16O24 | 11.799 | 8 | −512.43739 | 0.024 | 0.0014 |
| VASP | r2scan+rvv10 | 600 | C1H4 | 390.000 | 1 | −24.65855 | −0.006 | 0.0012 |
| VASP | r2scan+rvv10 | 600 | C1H4 | 390.000 | 1 | −24.65855 | −0.006 | 0.0013 |
